# A search for the voltage window for S1: Sc3Si2As3F32

Its self-consistent runs, the preliminary ones and those for corrections included. Energies and band edges depend on the cutoff and k-points, and different programs and functionals share no zero
| Program | Functional | Cutoff (eV) | Cell | Å³/atom | k-points | Energy (eV) | Pressure (GPa) | Largest force (eV/Å) |
| --- | --- | --- | --- | --- | --- | --- | --- | --- |
| VASP | r2scan+rvv10 (spin) | 500 | As2F10 | 16.792 | 6 | −83.16426 |  | 0.0935 |
| VASP | r2scan+rvv10 | 600 | As2F10 | 13.694 | 6 | −83.36830 | 0.093 | 0.0304 |
| VASP | r2scan+rvv10 | 600 | As2F10 | 13.747 | 6 | −83.36720 | 0.001 | 0.0023 |
| VASP | r2scan+rvv10 | 600 | As2F10 | 13.747 | 18 | −83.36699 | −0.058 | 0.0023 |
| VASP | r2scan+rvv10 (spin) | 500 | Sc2F6 | 16.344 | 10 | −78.19712 |  | 0.0043 |
| VASP | r2scan+rvv10 | 600 | Sc2F6 | 14.097 | 6 | −78.24204 | 0.224 | 0.0119 |
| VASP | r2scan+rvv10 | 600 | Sc2F6 | 14.116 | 6 | −78.24326 | −0.004 | 0.0006 |
| VASP | r2scan+rvv10 | 600 | Sc2F6 | 14.116 | 32 | −78.24272 | 0.027 | 0.0007 |
| VASP | r2scan+rvv10 (spin) | 500 | Si1F4 | 17.475 | 8 | −36.79528 |  | 0.0254 |
| VASP | r2scan+rvv10 | 600 | Si1F4 | 14.416 | 7 | −36.85606 | 0.001 | 0.0049 |
| VASP | r2scan+rvv10 | 600 | Si1F4 | 14.459 | 8 | −36.85616 | −0.000 | 0.0004 |
| VASP | r2scan+rvv10 | 600 | Si1F4 | 14.459 | 20 | −36.85610 | −0.087 | 0.0003 |
| VASP | r2scan+rvv10 (spin) | 500 | As4F12 | 16.108 | 10 | −127.33045 |  | 0.0808 |
| VASP | r2scan+rvv10 | 600 | As4F12 | 14.915 | 8 | −127.37663 | 0.047 | 0.0072 |
| VASP | r2scan+rvv10 | 600 | As4F12 | 14.915 | 24 | −127.38120 | 0.039 | 0.0140 |
| VASP | r2scan+rvv10 (spin) | 500 | Li1As1F6 | 11.608 | 14 | −56.10506 |  | 0.0358 |
| VASP | r2scan+rvv10 | 600 | Li1As1F6 | 11.010 | 10 | −56.10784 | 0.004 | 0.0050 |
| VASP | r2scan+rvv10 | 600 | Li1As1F6 | 11.010 | 40 | −56.10787 | −0.043 | 0.0040 |
